# Tests for magnetic moments: TaTlRuO5

The nominal charges in TaTlRuO5 are Ta +5, Tl +1, Ru +4 and O -2.

Our DFT code, spin-polarised r²SCAN+U with U in eV of Ru 3.89, polymorph S1, seeded moments: free atoms (some lines and columns)
Crystal: 16 atoms, lattice volume = 229.827 Å³
Starting moments: Σ|m| = 8 μB on 2 of 16 sites
SCF iter   1: F=-60235.608068 eV  dr2=4.79e1  M=6.703 μB ∫|m|=7.401 μB
SCF iter   2: F=-60263.360577 eV  dr2=8.14e0  M=8.000 μB ∫|m|=8.160 μB
SCF iter  14: F=-60269.220620 eV  dr2=1.38e0  M=4.000 μB ∫|m|=4.682 μB
SCF iter  27: F=-60270.099125 eV  dr2=5.19e-6  M=4.000 μB ∫|m|=4.205 μB
SCF converged after 27 iterations
Magnetization: 4.0000 μB (74.0000 up, 70.0000 down)
Absolute magnetization: 4.2163 μB (∫|ρ↑−ρ↓|, with the PAW one-centre terms)
E sigma→0 (E₀):  -60270.099125 eV

Our DFT code, spin-polarised r²SCAN+U with U in eV of Ru 3.89, polymorph S1, seeded moments: nominal charges (some lines and columns)
Crystal: 16 atoms, lattice volume = 229.827 Å³
Starting moments: Σ|m| = 7.6 μB on 2 of 16 sites
SCF iter   1: dr2=6.12e1  M=6.341 μB ∫|m|=6.977 μB
SCF iter   2: dr2=2.06e1  M=7.367 μB ∫|m|=7.579 μB
SCF iter  36: F=-60268.210760 eV  dr2=4.27e-1  M=5.992 μB ∫|m|=6.249 μB
SCF iter  71: F=-60270.099147 eV  dr2=1.76e-6  M=4.000 μB ∫|m|=4.206 μB
SCF converged after 71 iterations
Magnetization: 4.0000 μB (74.0000 up, 70.0000 down)
Absolute magnetization: 4.2166 μB (∫|ρ↑−ρ↓|, with the PAW one-centre terms)
E sigma→0 (E₀):  -60270.099147 eV

Our DFT code, spin-polarised r²SCAN+U with U in eV of Ru 3.89, polymorph S1, seeded moments: last state (some lines and columns)
Crystal: 16 atoms, lattice volume = 229.827 Å³
Starting moments: Σ|m| = 3.41 μB on 3 of 16 sites
SCF iter   1: dr2=3.69e1  M=3.336 μB ∫|m|=3.500 μB
SCF iter   2: dr2=6.55e0  M=4.000 μB ∫|m|=4.114 μB
SCF iter   8: dr2=5.56e-3  M=4.000 μB ∫|m|=4.204 μB
SCF iter  14: F=-60270.099153 eV  dr2=3.06e-6  M=4.000 μB ∫|m|=4.206 μB
SCF converged after 14 iterations
Magnetization: 4.0000 μB (74.0000 up, 70.0000 down)
Absolute magnetization: 4.2169 μB (∫|ρ↑−ρ↓|, with the PAW one-centre terms)
E sigma→0 (E₀):  -60270.099153 eV

Our DFT code, spin-polarised r²SCAN+U with U in eV of Ru 3.76, polymorph S71 (state S57), seeded moments: free atoms (some lines and columns)
Crystal: 16 atoms, lattice volume = 218.001 Å³
Starting moments: Σ|m| = 8 μB on 2 of 16 sites
SCF iter   1: F=-60236.600412 eV  dr2=4.57e1  M=6.387 μB ∫|m|=7.129 μB
SCF iter   2: F=-60257.978235 eV  dr2=1.71e1  M=5.997 μB ∫|m|=6.692 μB
SCF iter  12: F=-60270.121339 eV  dr2=2.00e-3  M=4.000 μB ∫|m|=4.337 μB
SCF iter  23: F=-60270.128261 eV  dr2=8.46e-6  M=4.000 μB ∫|m|=4.200 μB
SCF converged after 23 iterations
Magnetization: 4.0000 μB (74.0000 up, 70.0000 down)
Absolute magnetization: 4.2089 μB (∫|ρ↑−ρ↓|, with the PAW one-centre terms)
E sigma→0 (E₀):  -60270.128261 eV

Our DFT code, spin-polarised r²SCAN+U with U in eV of Ru 3.76, polymorph S71 (state S57), seeded moments: nominal charges (some lines and columns)
Crystal: 16 atoms, lattice volume = 218.001 Å³
Starting moments: Σ|m| = 7.6 μB on 2 of 16 sites
SCF iter   1: dr2=6.77e1  M=6.618 μB ∫|m|=7.132 μB
SCF iter   2: dr2=1.72e1  M=6.000 μB ∫|m|=6.457 μB
SCF iter  17: F=-60270.154060 eV  dr2=4.26e-3  M=4.000 μB ∫|m|=4.212 μB
SCF iter  32: F=-60270.128292 eV  dr2=5.94e-6  M=4.000 μB ∫|m|=4.200 μB
SCF converged after 32 iterations
Magnetization: 4.0000 μB (74.0000 up, 70.0000 down)
Absolute magnetization: 4.2082 μB (∫|ρ↑−ρ↓|, with the PAW one-centre terms)
E sigma→0 (E₀):  -60270.128292 eV

Our DFT code, spin-polarised r²SCAN+U with U in eV of Ru 3.76, polymorph S71 (state S57), seeded moments: last state (some lines and columns)
Crystal: 16 atoms, lattice volume = 218.001 Å³
Starting moments: Σ|m| = 3.44 μB on 4 of 16 sites
SCF iter   1: dr2=3.58e1  M=3.997 μB ∫|m|=4.098 μB
SCF iter   2: dr2=1.01e1  M=4.000 μB ∫|m|=4.128 μB
SCF iter  10: F=-60270.128458 eV  dr2=3.72e-4  M=4.000 μB ∫|m|=4.200 μB
SCF iter  18: F=-60270.128221 eV  dr2=6.82e-6  M=4.000 μB ∫|m|=4.200 μB
SCF converged after 18 iterations
Magnetization: 4.0000 μB (74.0000 up, 70.0000 down)
Absolute magnetization: 4.2083 μB (∫|ρ↑−ρ↓|, with the PAW one-centre terms)
E sigma→0 (E₀):  -60270.128221 eV

Our DFT code, spin-polarised r²SCAN+U with U in eV of Ru 3.56, polymorph F3 (state F3-1), seeded moments: free atoms (some lines and columns)
Crystal: 64 atoms, lattice volume = 918.636 Å³
Starting moments: Σ|m| = 32 μB on 8 of 64 sites
SCF iter   1: F=-240911.831307 eV  dr2=2.31e2  M=25.529 μB ∫|m|=28.561 μB
SCF iter   2: F=-241002.259734 eV  dr2=9.85e1  M=27.193 μB ∫|m|=29.440 μB
SCF iter  17: F=-241083.127740 eV  dr2=9.98e-2  M=16.000 μB ∫|m|=16.825 μB
SCF iter  32: F=-241083.666836 eV  dr2=5.94e-6  M=16.000 μB ∫|m|=16.845 μB
SCF converged after 32 iterations
Magnetization: 16.0000 μB (296.0000 up, 280.0000 down)
Absolute magnetization: 16.8896 μB (∫|ρ↑−ρ↓|, with the PAW one-centre terms)
E sigma→0 (E₀):  -241083.666836 eV

Our DFT code, spin-polarised r²SCAN+U with U in eV of Ru 3.56, polymorph F3 (state F3-1), seeded moments: nominal charges (some lines and columns)
Crystal: 64 atoms, lattice volume = 918.636 Å³
Starting moments: Σ|m| = 30.4 μB on 8 of 64 sites
SCF iter   1: dr2=2.69e2  M=25.141 μB ∫|m|=27.537 μB
SCF iter   2: dr2=1.04e2  M=27.888 μB ∫|m|=29.517 μB
SCF iter   9: dr2=1.84e-2  M=30.894 μB ∫|m|=31.242 μB
SCF iter  17: F=-241083.666840 eV  dr2=4.87e-6  M=16.000 μB ∫|m|=16.844 μB
SCF converged after 17 iterations
Magnetization: 16.0000 μB (296.0000 up, 280.0000 down)
Absolute magnetization: 16.8889 μB (∫|ρ↑−ρ↓|, with the PAW one-centre terms)
E sigma→0 (E₀):  -241083.666840 eV

Our DFT code, spin-polarised r²SCAN+U with U in eV of Ru 3.56, polymorph F3 (state F3-1), seeded moments: last state (some lines and columns)
Crystal: 64 atoms, lattice volume = 918.636 Å³
Starting moments: Σ|m| = 14.12 μB on 12 of 64 sites
SCF iter   1: dr2=2.23e2  M=10.000 μB ∫|m|=12.275 μB
SCF iter   2: dr2=4.25e1  M=15.511 μB ∫|m|=16.278 μB
SCF iter   8: dr2=2.71e-2  M=16.000 μB ∫|m|=16.866 μB
SCF iter  15: F=-241083.666824 eV  dr2=1.33e-5  M=16.000 μB ∫|m|=16.844 μB
SCF converged after 15 iterations
Magnetization: 16.0000 μB (296.0000 up, 280.0000 down)
Absolute magnetization: 16.8891 μB (∫|ρ↑−ρ↓|, with the PAW one-centre terms)
E sigma→0 (E₀):  -241083.666824 eV
